# A search for surface states for F3-1: DyZnBi2Cl11

Its self-consistent runs, the preliminary ones and those for corrections included. Energies and band edges depend on the cutoff and k-points, and different programs and functionals share no zero. A gap that is reported also takes in k-points off these meshes
| Program | Functional | Cutoff (eV) | Cell | Å³/atom | k-points | Energy (eV) | Band edges on its mesh (eV) | Pressure (GPa) | Largest force (eV/Å) |
| --- | --- | --- | --- | --- | --- | --- | --- | --- | --- |
| Our DFT code | pbesol (4f in the core) | 500 | Dy3Bi6Zn3Cl33 | 26.248 | 7 | −142008.60734 | 3.2663 6.5636 | −0.401 | 0.1981 |
| Our DFT code | pbesol (4f in the core) | 500 | Dy3Bi6Zn3Cl33 | 26.248 | 20 | −142008.60729 | 3.2663 6.4632 | −0.401 | 0.1981 |
| Our DFT code | pbesol (4f in the core) | 500 | Dy3Bi6Zn3Cl33 | 26.248 | 7 | −142008.60734 | 3.2663 6.5636 |  |  |
| Our DFT code | pbesol (4f in the core) | 500 | Cl66Bi12Zn6Dy6 | 37.114 | 6 | −284013.74372 |  | −0.552 | 1.3191 |
| Our DFT code | pbesol (4f in the core) | 500 | Dy3Bi6Zn3Cl33 | 26.248 | 12 | −142008.60718 | 3.2664 6.4623 | −0.401 | 0.1981 |
| Our DFT code | pbesol (4f in the core) | 500 | Cl66Bi12Zn6Dy6 | 37.114 | 23 | −284013.77089 |  | −0.549 | 1.2874 |
| Our DFT code | pbesol (4f in the core) | 500 | Dy3Bi6Zn3Cl33 | 26.248 | 91 | −142008.60728 | 3.2684 6.4698 | −0.401 | 0.1981 |
| Our DFT code | pbesol (4f in the core) | 500 | Cl66Zn6Bi12Dy6 | 44.491 | 6 | −284007.09401 |  | −0.786 | 2.2720 |
| Our DFT code | pbesol (4f in the core) | 500 | Dy3Bi6Zn3Cl33 | 26.248 | 14 | −142008.60728 | 3.2663 6.5168 | −0.401 | 0.1981 |
| Our DFT code | pbesol (4f in the core) | 500 | Cl66Zn6Bi12Dy6 | 44.491 | 19 | −284007.13029 |  | −0.777 | 2.1934 |
| Our DFT code | pbesol (4f in the core) | 500 | Dy3Bi6Zn3Cl33 | 26.248 | 127 | −142008.60728 | 3.2673 6.4662 | −0.401 | 0.1981 |
| Our DFT code | pbesol (4f in the core) | 500 | Cl33Zn3Bi6Dy3 | 62.734 | 2 | −142003.71983 | −2.2244 −0.4683 | −0.134 | 2.4021 |
| Our DFT code | pbesol (4f in the core) | 500 | Cl33Zn3Bi6Dy3 | 62.734 | 6 | −142003.71827 | −2.2233 −0.4934 | −0.134 | 2.4018 |
| Our DFT code | pbesol (4f in the core) | 500 | Cl66Zn6Bi12Dy6 | 44.491 | 2 | −284012.56884 | −0.3963 1.3651 | 0.044 | 0.9257 |
| Our DFT code | pbesol (4f in the core) | 500 | Cl66Zn6Bi12Dy6 | 44.491 | 6 | −284012.56778 | −0.3914 1.3646 | 0.044 | 0.9252 |
| Our DFT code | pbesol (4f in the core) | 500 | Dy3Bi6Zn3Cl33 | 26.248 | 6 | −142008.60715 | 3.2663 6.4622 | −0.401 | 0.1982 |
